# Excerpts of the magnetic runs: Mn3VSb3O13 (part 2 of 3)

These runs are our DFT code's, and start from VASP's structure. Unless another functional is named they are based on r²SCAN, with a Hubbard U where the polymorph has one.

The nominal charges in Mn3VSb3O13 are Mn +2, V +5, Sb +5 and O -2.


Starting structure, polymorph F2 (state F2-1), as r²SCAN+rVV10 relaxed it
atoms  volume (Å³ an atom)
40     11.819

Our DFT code, linear response in r²SCAN+U, polymorph F2, in a first state, with U in = Mn 4.0 eV, V 4.0 eV, cell repeated 2×1×1
Crystal: 80 atoms, lattice volume = 945.531 Å³
V (atom 26 and its equivalents): n₀ = 3.1292, χ₀ = -0.5963 eV⁻¹, χ = -0.1319 eV⁻¹, U = 5.893 eV
V (atom 27 and its equivalents): n₀ = 3.1372, χ₀ = -0.4296 eV⁻¹, χ = -0.1263 eV⁻¹, U = 5.568 eV
Mn (atom 28 and its equivalents): n₀ = 5.1728, χ₀ = -0.0524 eV⁻¹, χ = -0.0425 eV⁻¹, U = 4.341 eV
Mn (atom 29 and its equivalents): n₀ = 4.9839, χ₀ = -0.1862 eV⁻¹, χ = -0.0918 eV⁻¹, U = 5.499 eV
Mn (atom 30 and its equivalents): n₀ = 5.1615, χ₀ = -0.0516 eV⁻¹, χ = -0.0418 eV⁻¹, U = 4.494 eV
Mn (atom 31 and its equivalents): n₀ = 5.1674, χ₀ = -0.0451 eV⁻¹, χ = -0.0383 eV⁻¹, U = 3.946 eV
Mn (atom 32 and its equivalents): n₀ = 5.2120, χ₀ = -0.0515 eV⁻¹, χ = -0.0429 eV⁻¹, U = 3.868 eV
Mn (atom 33 and its equivalents): n₀ = 5.1643, χ₀ = -0.0499 eV⁻¹, χ = -0.0406 eV⁻¹, U = 4.487 eV

Our DFT code, linear response in r²SCAN+U, polymorph F2, in the lowest state of the search below, with U in = Mn 4.44 eV, V 5.73 eV, cell repeated 2×1×1
Crystal: 80 atoms, lattice volume = 945.531 Å³
V (atom 26 and its equivalents): n₀ = 3.0852, χ₀ = -0.5712 eV⁻¹, χ = -0.1309 eV⁻¹, U = 5.882 eV
V (atom 27 and its equivalents): n₀ = 3.0845, χ₀ = -0.3950 eV⁻¹, χ = -0.1243 eV⁻¹, U = 5.503 eV
Mn (atom 28 and its equivalents): n₀ = 5.1687, χ₀ = -0.0493 eV⁻¹, χ = -0.0406 eV⁻¹, U = 4.249 eV
Mn (atom 29 and its equivalents): n₀ = 4.9763, χ₀ = -0.1803 eV⁻¹, χ = -0.0902 eV⁻¹, U = 5.510 eV
Mn (atom 30 and its equivalents): n₀ = 5.1559, χ₀ = -0.0493 eV⁻¹, χ = -0.0403 eV⁻¹, U = 4.472 eV
Mn (atom 31 and its equivalents): n₀ = 5.1624, χ₀ = -0.0425 eV⁻¹, χ = -0.0365 eV⁻¹, U = 3.849 eV
Mn (atom 32 and its equivalents): n₀ = 5.2057, χ₀ = -0.0487 eV⁻¹, χ = -0.0411 eV⁻¹, U = 3.796 eV
Mn (atom 33 and its equivalents): n₀ = 5.1598, χ₀ = -0.0467 eV⁻¹, χ = -0.0387 eV⁻¹, U = 4.377 eV

U by element, polymorph F2. The U used comes from the state before the last search, as the mean over that element's sites, and the last column is how far it moves when recalculated in that search's lowest state
element  U used (eV)  from             change (eV)
Mn       4.44         linear response  -0.06
V        5.73         linear response  -0.04

Occupation-matrix control in r²SCAN+U, polymorph F2, V with 0 electrons on one of the cell's two V ions, over which the whole cell's energy is shared, while the others start as they last ended: 1 of 1 starts converged (the shell has 1 high-spin filling), and the lowest 1 are listed. Heights are counted from the state that the search began with, which lies below them all
start           above lowest (eV an ion)  gap (eV)  moments (μB)
↑ none, ↓ none  0.0001                    0.95      O |m| 0.00 to 0.22 V +0.45,+0.84 Mn |m| 3.54 to 4.20

Occupation-matrix control in r²SCAN+U, polymorph F2, V with 1 electrons on one of the cell's two V ions, over which the whole cell's energy is shared, while the others start as they last ended: 5 of 5 starts converged (the shell has 5 high-spin fillings), and the lowest 5 are listed
start            above lowest (eV an ion)  gap (eV)  moments (μB)
↑ xy, ↓ none     0.0000                    0.95      O |m| 0.00 to 0.22 V +0.44,+0.84 Mn |m| 3.54 to 4.20
↑ xz, ↓ none     0.0000                    0.96      O |m| 0.00 to 0.23 V +0.45,+0.84 Mn |m| 3.54 to 4.20
↑ x2-y2, ↓ none  0.0000                    0.96      O |m| 0.00 to 0.23 V +0.45,+0.84 Mn |m| 3.54 to 4.20
↑ z2, ↓ none     0.0000                    0.96      O |m| 0.00 to 0.23 V +0.45,+0.84 Mn |m| 3.54 to 4.20
↑ yz, ↓ none     0.8284                    0.16      O |m| 0.01 to 0.19 V +0.39,+0.78 Mn |m| 3.57 to 4.20

Occupation-matrix control in r²SCAN+U, polymorph F2, Mn with 5 electrons on five of the cell's six Mn ions, over which the whole cell's energy is shared, while the others start as they last ended: 5 of 5 starts converged (the shell has 1 high-spin filling), and the lowest 5 are listed
start                        above lowest (eV an ion)  gap (eV)  moments (μB)
↑ z2 xz yz x2-y2 xy, ↓ none  0.0000                    0.95      O |m| 0.00 to 0.22 V +0.44,+0.84 Mn |m| 3.54 to 4.20
↑ z2 xz yz xy, ↓ xz          1.5947                    0.87      O |m| 0.00 to 0.22 V +0.43,+0.84 Mn |m| 2.49 to 4.10
↑ xz yz x2-y2 xy, ↓ xz       1.9967                    0.75      O |m| 0.00 to 0.21 V +0.37,+0.83 Mn |m| 2.49 to 3.51
↑ xz yz xy, ↓ xz xy          2.4441                    1.15      O |m| 0.00 to 0.19 V +0.34,+0.79 Mn |m| 0.84 to 3.50
↑ xz yz xy, ↓ xz yz          2.4482                    1.10      O |m| 0.00 to 0.18 V +0.29,+0.78 Mn |m| 0.84 to 3.49

Occupation-matrix control in r²SCAN+U, polymorph F2, Mn with 4 electrons on one of the cell's six Mn ions, over which the whole cell's energy is shared, while the others start as they last ended: 9 of 9 starts converged (the shell has 5 high-spin fillings), and the lowest 9 are listed
start                     above lowest (eV an ion)  gap (eV)  moments (μB)
↑ z2 xz yz xy, ↓ none     0.0000                    0.96      O |m| 0.00 to 0.22 V +0.44,+0.84 Mn |m| 3.54 to 4.20
↑ xz yz x2-y2 xy, ↓ none  0.0000                    0.96      O |m| 0.00 to 0.23 V +0.45,+0.84 Mn |m| 3.54 to 4.20
↑ z2 yz x2-y2 xy, ↓ none  0.0000                    0.95      O |m| 0.00 to 0.22 V +0.44,+0.84 Mn |m| 3.54 to 4.20
↑ z2 xz x2-y2 xy, ↓ none  0.0000                    0.95      O |m| 0.00 to 0.22 V +0.44,+0.84 Mn |m| 3.54 to 4.20
↑ z2 xz yz x2-y2, ↓ none  0.0000                    0.95      O |m| 0.00 to 0.22 V +0.44,+0.84 Mn |m| 3.54 to 4.20
↑ xz yz xy, ↓ yz          1.7372                    1.25      O |m| 0.00 to 0.23 V +0.45,+0.84 Mn |m| 1.82 to 4.21
↑ yz xy, ↓ yz xy          1.7762                    1.25      O |m| 0.00 to 0.23 V +0.44,+0.84 Mn |m| 0.04 to 4.21
↑ xz yz xy, ↓ xy          2.0631                    0.93      O |m| 0.00 to 0.23 V +0.45,+0.84 Mn |m| 1.85 to 4.21
↑ xz xy, ↓ xz xy          4.4121                    0.79      O |m| 0.00 to 0.22 V +0.44,+0.84 Mn |m| 0.10 to 4.21

U-ramping in r²SCAN+U, polymorph F2
share of U  E (eV)        gap (eV)
0           -83041.36262  0.499
0.1         -83039.6444   0.561
0.2         -83037.9583   0.623
0.4         -83034.67876  0.734
0.6         -83031.51489  0.828
0.8         -83028.45568  0.901
1           -83025.49311  0.954

The routes to the ground state at that U, polymorph F2. Each is named for its start, which the run is free to leave. The fillings tried have the nominal charge's count of electrons, or one within an electron of it. Where none of them beat the state that the search began with, an element's lowest filling is that state's
route                          E (eV)        gap (eV)  moments (μB)
lowest of all                  -83025.5226   1.055     O |m| 0.00 to 0.22 V +0.43,+0.82 Mn +4.10,+3.53,+4.15,+4.17,-4.12,+4.20
each element's lowest filling  -83025.4931   0.954     O |m| 0.00 to 0.22 V +0.44,+0.84 Mn +4.10,+3.54,+4.15,+4.17,+4.13,+4.20
Our code's search              -83025.5226   1.055     O |m| 0.00 to 0.22 V +0.43,+0.82 Mn +4.10,+3.53,+4.15,+4.17,-4.12,+4.20
U-ramping                      -83025.49311  0.954     O |m| 0.00 to 0.22 V +0.44,+0.84 Mn +4.10,+3.54,+4.15,+4.17,+4.13,+4.20

The state that goes on, after relaxation of the cell and atoms in r²SCAN+U+D4, polymorph F2
state      atoms  volume (Å³ an atom)  space group  E (eV)        gap (eV)  moments (μB)
filling 1  40     12.046               P1           -83029.97939  1.17      O |m| 0.00 to 0.19 V +0.20,+0.88 Mn +4.19,+3.53,+4.25,+4.22,+4.18,+4.26

The primitive cell to which the supercells and wavevectors below refer, and its spins, polymorph F2
a =   5.2763   0.0209  -0.0309  (Å; length 5.276)
b =  -1.4230   9.6984  -0.0271  (Å; length 9.802)
c =  -0.7262  -3.3124   9.4272  (Å; length 10.019)
element  fractional position   moment (μB)
V        0.5789 0.7357 0.3080  +0.88
Mn       0.0440 0.5252 0.2600  +4.19
Mn       0.1494 0.9185 0.8552  +3.53
Mn       0.4168 0.1705 0.1464  +4.25
Mn       0.0546 0.5331 0.7733  +4.22
Mn       0.2691 0.7832 0.5477  +4.18
Mn       0.4071 0.1686 0.6377  +4.26
smaller moments, which no order below turns over: V +0.20
The search's lowest state had opposed moments. At least one of them, on V, is too small in this relaxed state to count among these spins, so every order below may lie above a state that keeps it.

Collinear spin orders in r²SCAN+U, polymorph F2: the lowest 14 of 38, each against parallel spins in its own supercell (rows of the matrix on the primitive cell)
supercell    spins           above parallel (meV a primitive cell)  gap (eV)
101/010/002  uuuuuuuuududdd  -12.947                                1.23
100/010/001  uududdd         -11.893                                1.20
100/010/001  uuuuudd         -3.219                                 1.19
200/010/001  uuuddduddduuud  -1.832                                 1.26
101/011/002  uuuuuudddddddu  4.843                                  1.23
101/010/002  uuuuuuuuuuduuu  5.894                                  1.17
100/010/002  uuuuuuuuuuduuu  5.901                                  1.17
100/010/001  uuudddu         6.943                                  1.28
100/010/002  uuuuuuuddddddd  9.113                                  1.19
100/010/001  uuududd         10.504                                 1.19
101/011/002  uuuuuududddddu  17.683                                 1.21
101/011/002  uuddduudduuudd  23.677                                 1.30
100/010/001  uuduudu         23.853                                 1.28
100/010/002  uuuuuuuuuduuuu  26.871                                 1.12



Our DFT code, HSE06, polymorph F2, the lowest order, run in supercell 101/010/002
Crystal: 80 atoms, lattice volume = 963.713 Å³
Magnetization: 22.0000 μB (373.0000 up, 351.0000 down)
Absolute magnetization: 60.6735 μB (∫|ρ↑−ρ↓|, with the PAW one-centre terms)
E sigma→0 (E₀):  -165786.387766 eV

Our DFT code, HSE06, polymorph F2, a rival (uududdd in 100/010/001), run in supercell 101/010/002
Crystal: 80 atoms, lattice volume = 963.713 Å³
Magnetization: -16.0000 μB (354.0000 up, 370.0000 down)
Absolute magnetization: 60.5603 μB (∫|ρ↑−ρ↓|, with the PAW one-centre terms)
E sigma→0 (E₀):  -165786.428724 eV

That rival above the lowest order, polymorph F2. It is the closest among the orders that fit one supercell with the lowest, kept their moments before the hybrid and differ from it in the fitted pairs' alignments. The hybrid's difference is rounded to a hundredth of a meV
functional  meV a primitive cell
r²SCAN+U    1.054
HSE06       -20.480

No Monte Carlo for polymorph F2, as the fit doesn't determine the couplings: it misses an order that is left out by over two fifths of the rms energy
range of the orders' energies, a spin, over k_B (K): 157

The lowest order after its own relaxation in r²SCAN+U+D4, polymorph F2. A supercell has its own k-mesh, so this energy doesn't compare with the primitive cell's
state         atoms  volume (Å³ an atom)  space group  E (eV)         gap (eV)  moments (μB)
lowest order  80     12.043               P1           -166059.99249  1.24      O |m| 0.00 to 0.20 V +0.16,+0.86,+0.17,+0.88 Mn |m| 3.51 to 4.25


Our DFT code, the lowest of the runs with spin–orbit coupling, polymorph F2. Fully relativistic potentials give this energy a zero of its own.
  R²SCAN+U gives a shell that isn't half full too little orbital moment, in an f shell by several times, so its orbital and total
  moments here are unreliable
Magnetization: |M| = 21.9928 μB,  M = (+19.0542, +1.5329, +10.8751) μB
E sigma→0 (E₀):  -165903.285055 eV
--- Hubbard shell moments (per corrected site; Tr N in electrons; μ in μ_B) ---
  shell 0 (V): Tr N=3.0749  μ_S=(+0.2218, +0.0176, +0.1267)  μ_L=(-0.0043, -0.0005, -0.0021)  μ=(+0.2175, +0.0171, +0.1246)
  shell 1 (V): Tr N=3.0544  μ_S=(+1.1223, +0.0902, +0.6406)  μ_L=(-0.0255, -0.0032, -0.0110)  μ=(+1.0968, +0.0870, +0.6296)
  shell 2 (Mn): Tr N=5.1603  μ_S=(+4.1250, +0.3319, +2.3543)  μ_L=(-0.0000, +0.0001, +0.0000)  μ=(+4.1250, +0.3320, +2.3543)
  shell 3 (Mn): Tr N=4.9664  μ_S=(+3.5199, +0.2831, +2.0090)  μ_L=(-0.0171, -0.0022, -0.0102)  μ=(+3.5028, +0.2809, +1.9988)
  shell 4 (Mn): Tr N=5.1522  μ_S=(+4.1399, +0.3330, +2.3628)  μ_L=(-0.0000, +0.0001, +0.0000)  μ=(+4.1399, +0.3331, +2.3628)
  (the other shells' lines are left out)

Our DFT code, high-frequency dielectric tensor by linear response in HSE06, polymorph F2, and the hybrid's share of exact exchange
  4.220    0.157   -0.038
  0.157    4.189   -0.004
 -0.038   -0.004    4.048
3 / trace = 3 / 12.458 = 0.241
Our DFT code warned that the k-mesh looks too coarse for this response.

On the structure relaxed in r2SCAN+EpsX+D4, polymorph F2 (80 atoms, P1, 11.622 Å³ an atom). The gaps are between the points of a coarse k-mesh, and so are upper limits
method and order                E (eV)         gap (eV)  net moment (μB)  moments (μB)
r2SCAN+EpsX+D4, lowest order    -166052.77156  3.369     22.0             O |m| 0.00 to 0.12 V +0.08,+0.75,+0.09,+0.75 Mn |m| 3.33 to 4.23
r2SCAN+EpsX+D4, parallel spins  -166052.66805  3.309     60.0             O |m| 0.01 to 0.10 V +0.09,+0.75,+0.09,+0.75 Mn |m| 3.34 to 4.24
HSE06+D4, lowest order          -165805.51968  2.4       22.0             V +0.09,+0.72,+0.09,+0.72 Mn |m| 3.29 to 4.20


Starting structure, polymorph S111, as r²SCAN+rVV10 relaxed it
atoms  volume (Å³ an atom)
40     12.261

Our DFT code, linear response in r²SCAN+U, polymorph S111, in a first state, with U in = Mn 4.0 eV, V 4.0 eV, cell repeated 2×1×1
Crystal: 80 atoms, lattice volume = 980.883 Å³
V (atom 26 and its equivalents): n₀ = 3.1297, χ₀ = -0.4030 eV⁻¹, χ = -0.1254 eV⁻¹, U = 5.482 eV
V (atom 27 and its equivalents): n₀ = 3.1139, χ₀ = -0.6297 eV⁻¹, χ = -0.1361 eV⁻¹, U = 5.701 eV
Mn (atom 28 and its equivalents): n₀ = 5.1618, χ₀ = -0.0928 eV⁻¹, χ = -0.0593 eV⁻¹, U = 5.902 eV
Mn (atom 29 and its equivalents): n₀ = 4.9890, χ₀ = -0.2071 eV⁻¹, χ = -0.0882 eV⁻¹, U = 6.251 eV
Mn (atom 30 and its equivalents): n₀ = 5.1567, χ₀ = -0.0786 eV⁻¹, χ = -0.0536 eV⁻¹, U = 5.626 eV
Mn (atom 31 and its equivalents): n₀ = 5.1770, χ₀ = -0.0490 eV⁻¹, χ = -0.0403 eV⁻¹, U = 4.395 eV
Mn (atom 32 and its equivalents): n₀ = 5.1675, χ₀ = -0.0964 eV⁻¹, χ = -0.0597 eV⁻¹, U = 5.789 eV
Mn (atom 33 and its equivalents): n₀ = 5.1740, χ₀ = -0.0465 eV⁻¹, χ = -0.0393 eV⁻¹, U = 3.893 eV

Our DFT code, linear response in r²SCAN+U, polymorph S111, in the lowest state of the search below, with U in = Mn 5.31 eV, V 5.59 eV, cell repeated 2×1×1
Crystal: 80 atoms, lattice volume = 980.883 Å³
V (atom 26 and its equivalents): n₀ = 3.0761, χ₀ = -0.3774 eV⁻¹, χ = -0.1237 eV⁻¹, U = 5.430 eV
V (atom 27 and its equivalents): n₀ = 3.0798, χ₀ = -0.5865 eV⁻¹, χ = -0.1341 eV⁻¹, U = 5.678 eV
Mn (atom 28 and its equivalents): n₀ = 5.1360, χ₀ = -0.0928 eV⁻¹, χ = -0.0578 eV⁻¹, U = 6.275 eV
Mn (atom 29 and its equivalents): n₀ = 4.9743, χ₀ = -0.1780 eV⁻¹, χ = -0.0831 eV⁻¹, U = 6.219 eV
Mn (atom 30 and its equivalents): n₀ = 5.1327, χ₀ = -0.0776 eV⁻¹, χ = -0.0518 eV⁻¹, U = 6.071 eV
Mn (atom 31 and its equivalents): n₀ = 5.1635, χ₀ = -0.0406 eV⁻¹, χ = -0.0349 eV⁻¹, U = 4.050 eV
Mn (atom 32 and its equivalents): n₀ = 5.1566, χ₀ = -0.0757 eV⁻¹, χ = -0.0517 eV⁻¹, U = 5.626 eV
Mn (atom 33 and its equivalents): n₀ = 5.1587, χ₀ = -0.0391 eV⁻¹, χ = -0.0343 eV⁻¹, U = 3.619 eV

U by element, polymorph S111. The U used comes from the state before the last search, as the mean over that element's sites, and the last column is how far it moves when recalculated in that search's lowest state
element  U used (eV)  from             change (eV)
Mn       5.31         linear response  0.0
V        5.59         linear response  -0.04

Occupation-matrix control in r²SCAN+U, polymorph S111, V with 1 electrons on one of the cell's two V ions, over which the whole cell's energy is shared, while the others start as they last ended: 5 of 5 starts converged (the shell has 5 high-spin fillings), and the lowest 5 are listed
start            above lowest (eV an ion)  gap (eV)  moments (μB)
↑ xy, ↓ none     0.0000                    0.56      O |m| 0.00 to 0.21 V +0.85,+0.57 Mn |m| 3.72 to 4.21
↑ x2-y2, ↓ none  0.0000                    0.56      O |m| 0.00 to 0.21 V +0.85,+0.57 Mn |m| 3.72 to 4.21
↑ z2, ↓ none     0.0000                    0.56      O |m| 0.00 to 0.21 V +0.85,+0.57 Mn |m| 3.72 to 4.21
↑ xz, ↓ none     0.9457                    0.24      O |m| 0.00 to 0.22 V +0.79,+0.62 Mn |m| 3.76 to 4.21
↑ yz, ↓ none     1.1060                    0.04      O |m| 0.00 to 0.21 V +0.74,+0.66 Mn |m| 3.81 to 4.21

Occupation-matrix control in r²SCAN+U, polymorph S111, V with 0 electrons on one of the cell's two V ions, over which the whole cell's energy is shared, while the others start as they last ended: 1 of 1 starts converged (the shell has 1 high-spin filling), and the lowest 1 are listed
start           above lowest (eV an ion)  gap (eV)  moments (μB)
↑ none, ↓ none  0.0000                    0.56      O |m| 0.00 to 0.21 V +0.85,+0.57 Mn |m| 3.72 to 4.21

Occupation-matrix control in r²SCAN+U, polymorph S111, Mn with 5 electrons on five of the cell's six Mn ions, over which the whole cell's energy is shared, while the others start as they last ended: 5 of 5 starts converged (the shell has 1 high-spin filling), and the lowest 5 are listed
start                        above lowest (eV an ion)  gap (eV)  moments (μB)
↑ z2 xz yz x2-y2 xy, ↓ none  0.0000                    0.56      O |m| 0.00 to 0.21 V +0.85,+0.56 Mn |m| 3.72 to 4.21
↑ xz yz x2-y2 xy, ↓ xy       0.4111                    0.55      O |m| 0.00 to 0.21 V +0.85,+0.57 Mn |m| 2.50 to 4.21
↑ xz yz x2-y2 xy, ↓ xz       1.2047                    0.65      O |m| 0.00 to 0.21 V +0.85,+0.45 Mn |m| 2.49 to 4.02
↑ xz yz xy, ↓ yz xy          2.4717                    0.94      O |m| 0.00 to 0.23 V +0.79,+0.18 Mn |m| 0.74 to 3.72
↑ xz yz xy, ↓ xz xy          2.4780                    0.86      O |m| 0.00 to 0.23 V +0.80,+0.19 Mn |m| 0.74 to 3.72

Occupation-matrix control in r²SCAN+U, polymorph S111, Mn with 4 electrons on one of the cell's six Mn ions, over which the whole cell's energy is shared, while the others start as they last ended: 9 of 9 starts converged (the shell has 5 high-spin fillings), and the lowest 9 are listed
start                     above lowest (eV an ion)  gap (eV)  moments (μB)
↑ z2 xz yz xy, ↓ none     0.0000                    0.56      O |m| 0.00 to 0.21 V +0.85,+0.57 Mn |m| 3.72 to 4.21
↑ xz yz x2-y2 xy, ↓ none  0.0000                    0.56      O |m| 0.00 to 0.21 V +0.85,+0.58 Mn |m| 3.72 to 4.21
↑ z2 xz yz x2-y2, ↓ none  0.0000                    0.56      O |m| 0.00 to 0.21 V +0.85,+0.57 Mn |m| 3.72 to 4.21
↑ z2 xz x2-y2 xy, ↓ none  0.0000                    0.56      O |m| 0.00 to 0.21 V +0.85,+0.57 Mn |m| 3.72 to 4.21
↑ z2 yz x2-y2 xy, ↓ none  0.0000                    0.56      O |m| 0.00 to 0.21 V +0.85,+0.57 Mn |m| 3.72 to 4.21
↑ xz yz xy, ↓ yz          1.5129                    0.50      O |m| 0.00 to 0.21 V +0.85,+0.58 Mn |m| 1.87 to 4.21
↑ xz yz xy, ↓ xz          1.8564                    0.41      O |m| 0.00 to 0.21 V +0.84,+0.60 Mn |m| 1.92 to 4.21
↑ xz yz, ↓ xz yz          1.9851                    0.47      O |m| 0.00 to 0.21 V +0.84,+0.57 Mn |m| 0.07 to 4.21
↑ xz xy, ↓ xz xy          1.9851                    0.47      O |m| 0.01 to 0.21 V +0.84,+0.57 Mn |m| 0.07 to 4.21

U-ramping in r²SCAN+U, polymorph S111
share of U  E (eV)        gap (eV)
0           -83041.32747  0.333
0.1         -83039.47907  0.365
0.2         -83037.67672  0.392
0.4         -83034.19788  0.442
0.6         -83030.86853  0.487
0.8         -83027.67226  0.53
1           -83024.60465  0.563

The routes to the ground state at that U, polymorph S111. Each is named for its start, which the run is free to leave. The fillings tried have the nominal charge's count of electrons, or one within an electron of it. Where none of them beat the state that the search began with, an element's lowest filling is that state's
route                          E (eV)        gap (eV)  moments (μB)
lowest of all                  -83024.60467  0.563     O |m| 0.00 to 0.21 V +0.85,+0.57 Mn +4.01,+3.72,+4.09,+4.21,+3.98,+4.13
each element's lowest filling  -83024.60465  0.563     O |m| 0.00 to 0.21 V +0.85,+0.57 Mn +4.01,+3.72,+4.09,+4.21,+3.98,+4.13
Our code's search              -83024.60467  0.563     O |m| 0.00 to 0.21 V +0.85,+0.57 Mn +4.01,+3.72,+4.09,+4.21,+3.98,+4.13
U-ramping                      -83024.60465  0.563     O |m| 0.00 to 0.21 V +0.85,+0.57 Mn +4.01,+3.72,+4.09,+4.21,+3.98,+4.13

Unlike fillings after relaxation of the cell and atoms in r²SCAN+U+D4, polymorph S111. The spin orders are calculated on filling 1
state      atoms  volume (Å³ an atom)  space group  E (eV)        gap (eV)  moments (μB)
filling 1  40     12.557               P1           -83029.10298  0.831     O |m| 0.00 to 0.21 V +0.86,+0.21 Mn +4.14,+3.68,+4.21,+4.24,+4.07,+4.19
filling 2  40     12.416               P1           -83023.02538  0.797     O |m| 0.00 to 0.20 V +0.86,+0.19 Mn +4.14,+3.65,+2.53,+2.54,+4.08,+2.51

The same in HSE06+D4, polymorph S111
state      E (eV)        gap (eV)  moments (μB)
filling 1  -82902.13967  1.626     V +0.77,+0.14 Mn +4.08,+3.50,+4.16,+4.20,+4.02,+4.15
filling 2  -82896.89082  0.703     V +0.77,+0.12 Mn +4.08,+3.47,+2.53,+2.55,+4.02,+2.51

The primitive cell to which the supercells and wavevectors below refer, and its spins, polymorph S111
a =   5.2616   0.0110  -0.0092  (Å; length 5.262)
b =  -0.7183   9.6696   0.0088  (Å; length 9.696)
c =  -2.1235  -2.7499   9.8722  (Å; length 10.466)
element  fractional position   moment (μB)
V        0.3437 0.6995 0.2655  +0.86
Mn       0.1869 0.8816 0.9995  +4.14
Mn       0.9606 0.7432 0.4462  +3.68
Mn       0.6289 0.8391 0.8178  +4.21
Mn       0.9681 0.2480 0.4692  +4.25
Mn       0.7539 0.4510 0.2076  +4.07
Mn       0.6182 0.3434 0.8038  +4.19
smaller moments, which no order below turns over: V +0.21

Collinear spin orders in r²SCAN+U, polymorph S111: the lowest 14 of 38, each against parallel spins in its own supercell (rows of the matrix on the primitive cell)
supercell    spins           above parallel (meV a primitive cell)  gap (eV)
100/010/001  uuuduuu         -20.786                                0.87
100/011/002  uuuddudddduudu  -5.359                                 0.89
100/020/001  uuuududddddudu  -4.478                                 0.90
200/010/001  uuddududduudud  -2.480                                 1.03
110/020/001  uuddudddduuduu  -2.067                                 1.07
100/010/002  uuuduudddduddu  0.344                                  0.86
100/010/001  uuuudud         2.298                                  0.89
100/010/002  uuuddudddduudu  4.054                                  0.86
110/020/001  uuduuddddudduu  5.186                                  0.96
200/010/001  uududdudduduud  14.391                                 0.91
200/010/001  uuuuduuddddudd  43.736                                 0.99
200/010/001  uuuudududddudu  48.304                                 0.97
100/010/001  ududduu         52.431                                 0.83
100/010/001  ududuud         56.402                                 0.87

The order that is called the lowest from here on, polymorph S111
uuuduuu in 100/010/001


Our DFT code, HSE06, polymorph S111, the lowest order, run in supercell 100/011/002
Crystal: 80 atoms, lattice volume = 1004.544 Å³
Magnetization: 40.0000 μB (382.0000 up, 342.0000 down)
Absolute magnetization: 60.6294 μB (∫|ρ↑−ρ↓|, with the PAW one-centre terms)
E sigma→0 (E₀):  -165786.150852 eV

Our DFT code, HSE06, polymorph S111, a rival (uuuddudddduudu in 100/011/002), run in supercell 100/011/002
Crystal: 80 atoms, lattice volume = 1004.544 Å³
Magnetization: 0.0000 μB (362.0000 up, 362.0000 down)
Absolute magnetization: 60.9288 μB (∫|ρ↑−ρ↓|, with the PAW one-centre terms)
E sigma→0 (E₀):  -165786.072184 eV

That rival above the lowest order, polymorph S111. It is the closest among the orders that fit one supercell with the lowest, kept their moments before the hybrid and differ from it in the fitted pairs' alignments. The hybrid's difference is rounded to a hundredth of a meV
functional  meV a primitive cell
r²SCAN+U    15.427
HSE06       39.330

No Monte Carlo for polymorph S111, as the fit doesn't determine the couplings: it misses an order that is left out by over two fifths of the rms energy
range of the orders' energies, a spin, over k_B (K): 320

The lowest order after its own relaxation in r²SCAN+U+D4, polymorph S111
state         atoms  volume (Å³ an atom)  space group  E (eV)        gap (eV)  moments (μB)
lowest order  40     12.554               P1           -83029.12458  0.903     O |m| 0.00 to 0.21 V +0.86,+0.09 Mn +4.13,+3.68,-4.21,+4.24,+4.07,+4.19


Our DFT code, the lowest of the runs with spin–orbit coupling, polymorph S111. Fully relativistic potentials give this energy a zero of its own.
  R²SCAN+U gives a shell that isn't half full too little orbital moment, in an f shell by several times, so its orbital and total
  moments here are unreliable
Magnetization: |M| = 19.9931 μB,  M = (+7.6351, -10.9025, +14.9186) μB
E sigma→0 (E₀):  -82950.845709 eV
--- Hubbard shell moments (per corrected site; Tr N in electrons; μ in μ_B) ---
  shell 0 (V): Tr N=3.0623  μ_S=(+0.5016, -0.7163, +0.9801)  μ_L=(-0.0049, +0.0164, -0.0201)  μ=(+0.4967, -0.6998, +0.9600)
  shell 1 (V): Tr N=3.0616  μ_S=(+0.0568, -0.0813, +0.1103)  μ_L=(-0.0009, +0.0009, -0.0021)  μ=(+0.0559, -0.0804, +0.1082)
  shell 2 (Mn): Tr N=5.1585  μ_S=(+1.8087, -2.5826, +3.5340)  μ_L=(-0.0001, +0.0000, -0.0001)  μ=(+1.8086, -2.5825, +3.5340)
  shell 3 (Mn): Tr N=4.9563  μ_S=(+1.6292, -2.3261, +3.1832)  μ_L=(-0.0062, +0.0100, -0.0121)  μ=(+1.6230, -2.3161, +3.1711)
  shell 4 (Mn): Tr N=5.1574  μ_S=(-1.8211, +2.6003, -3.5584)  μ_L=(-0.0000, -0.0000, -0.0002)  μ=(-1.8211, +2.6003, -3.5586)
  (the other shells' lines are left out)

Our DFT code, high-frequency dielectric tensor by linear response in HSE06, polymorph S111, and the hybrid's share of exact exchange
  4.159    0.083   -0.157
  0.083    4.009    0.053
 -0.157    0.053    4.281
3 / trace = 3 / 12.450 = 0.241
Our DFT code warned that the k-mesh looks too coarse for this response.

On the structure relaxed in r2SCAN+EpsX+D4, polymorph S111 (40 atoms, P1, 12.087 Å³ an atom). The gaps are between the points of a coarse k-mesh, and so are upper limits
method and order                E (eV)        gap (eV)  net moment (μB)  moments (μB)
r2SCAN+EpsX+D4, lowest order    -83026.02923  3.028     20.0             V +0.76,+0.05 Mn +4.05,+3.38,-4.13,+4.20,+4.02,+4.14
r2SCAN+EpsX+D4, parallel spins  -83025.96232  2.927     30.0             V +0.76,+0.13 Mn +4.06,+3.38,+4.14,+4.20,+4.02,+4.14
HSE06+D4, lowest order          -82902.53009  2.094     20.0             V +0.73,+0.05 Mn +4.01,+3.33,-4.09,+4.16,+3.98,+4.10

The lowest order's own cell after that relaxation, and its moments over 0.3 μB, polymorph S111
a =   5.1883   0.0165  -0.0063  (Å; length 5.188)
b =  -0.6979   9.5482   0.0006  (Å; length 9.574)
c =  -2.0916  -2.7257   9.7601  (Å; length 10.347)
element  fractional position   moment (μB)
V        0.3412 0.6989 0.2642  +0.76
Mn       0.1862 0.8819 0.9984  +4.05
Mn       0.9593 0.7414 0.4420  +3.38
Mn       0.6314 0.8405 0.8216  -4.13
Mn       0.9677 0.2484 0.4695  +4.20
Mn       0.7546 0.4499 0.2069  +4.02
Mn       0.6181 0.3430 0.8031  +4.14

Starting structure, polymorph S119, as r²SCAN+rVV10 relaxed it
atoms  volume (Å³ an atom)
20     12.069

Our DFT code, linear response in r²SCAN+U, polymorph S119, in a first state, with U in = Mn 4.0 eV, V 4.0 eV, cell repeated 2×1×1
Crystal: 40 atoms, lattice volume = 482.749 Å³
V (atom 13 and its equivalents): n₀ = 3.0791, χ₀ = -0.4083 eV⁻¹, χ = -0.1314 eV⁻¹, U = 5.153 eV
Mn (atom 14 and its equivalents): n₀ = 4.9549, χ₀ = -0.1725 eV⁻¹, χ = -0.0880 eV⁻¹, U = 5.548 eV
Mn (atom 15 and its equivalents): n₀ = 5.1606, χ₀ = -0.0437 eV⁻¹, χ = -0.0376 eV⁻¹, U = 3.677 eV
Mn (atom 16 and its equivalents): n₀ = 5.1753, χ₀ = -0.0471 eV⁻¹, χ = -0.0397 eV⁻¹, U = 3.936 eV

Our DFT code, linear response in r²SCAN+U, polymorph S119, in the lowest state of the search below, with U in = Mn 4.39 eV, V 5.15 eV, cell repeated 2×1×1
Crystal: 40 atoms, lattice volume = 482.749 Å³
V (atom 13 and its equivalents): n₀ = 3.0377, χ₀ = -0.3895 eV⁻¹, χ = -0.1302 eV⁻¹, U = 5.107 eV
Mn (atom 14 and its equivalents): n₀ = 4.9457, χ₀ = -0.1665 eV⁻¹, χ = -0.0867 eV⁻¹, U = 5.509 eV
Mn (atom 15 and its equivalents): n₀ = 5.1564, χ₀ = -0.0413 eV⁻¹, χ = -0.0360 eV⁻¹, U = 3.580 eV
Mn (atom 16 and its equivalents): n₀ = 5.1710, χ₀ = -0.0445 eV⁻¹, χ = -0.0380 eV⁻¹, U = 3.831 eV

U by element, polymorph S119. The U used comes from the state before the last search, as the mean over that element's sites, and the last column is how far it moves when recalculated in that search's lowest state
element  U used (eV)  from             change (eV)
Mn       4.39         linear response  -0.08
V        5.15         linear response  -0.04

Occupation-matrix control in r²SCAN+U, polymorph S119, V with 1 electrons: 5 of 5 starts converged (the shell has 5 high-spin fillings), and the lowest 5 are listed
start            above lowest (eV an ion)  gap (eV)  moments (μB)
↑ yz, ↓ none     0.0000                    1.70      O |m| 0.01 to 0.10 V +0.82 Mn |m| 3.51 to 4.21
↑ xy, ↓ none     0.0000                    1.70      V +0.82 Mn |m| 3.51 to 4.21
↑ z2, ↓ none     0.0000                    1.70      V +0.82 Mn |m| 3.51 to 4.21
↑ x2-y2, ↓ none  0.0001                    1.70      V +0.82 Mn |m| 3.51 to 4.21
↑ xz, ↓ none     0.5689                    0.91      O |m| 0.00 to 0.10 V +0.81 Mn |m| 3.49 to 4.21

Occupation-matrix control in r²SCAN+U, polymorph S119, Mn with 4 electrons on one of the cell's three Mn ions, over which the whole cell's energy is shared, while the others start as they last ended: 9 of 9 starts converged (the shell has 5 high-spin fillings), and the lowest 9 are listed
start                     above lowest (eV an ion)  gap (eV)  moments (μB)
↑ z2 xz yz xy, ↓ none     0.0000                    1.70      V +0.82 Mn |m| 3.51 to 4.21
↑ xz yz x2-y2 xy, ↓ none  0.0000                    1.70      O |m| 0.01 to 0.10 V +0.82 Mn |m| 3.51 to 4.21
↑ z2 xz x2-y2 xy, ↓ none  0.0000                    1.70      O |m| 0.01 to 0.10 V +0.82 Mn |m| 3.51 to 4.21
↑ z2 xz yz x2-y2, ↓ none  0.0000                    1.70      O |m| 0.01 to 0.10 V +0.82 Mn |m| 3.51 to 4.21
↑ z2 yz x2-y2 xy, ↓ none  0.0000                    1.70      O |m| 0.01 to 0.10 V +0.82 Mn |m| 3.51 to 4.21
↑ xz xy, ↓ xz xy          1.9986                    2.24      V +0.82 Mn |m| 0.05 to 4.22
↑ xz yz, ↓ xz yz          1.9994                    2.23      V +0.82 Mn |m| 0.04 to 4.22
↑ xz yz xy, ↓ xz          2.4116                    1.59      V +0.82 Mn |m| 1.76 to 4.22
↑ xz yz xy, ↓ xy          2.9865                    0.84      V +0.82 Mn |m| 1.83 to 4.21
